# A search for the full decomposition for F1-1: Rb3Li2Tl2Ag2Sb9O27

Its self-consistent runs, the preliminary ones and those for corrections included. Energies and band edges depend on the cutoff and k-points, and different programs and functionals share no zero
| Program | Functional | Cutoff (eV) | Cell | Å³/atom | k-points | Energy (eV) | Pressure (GPa) | Largest force (eV/Å) |
| --- | --- | --- | --- | --- | --- | --- | --- | --- |
| VASP | r2scan+rvv10 (spin) | 500 | Li4Sb4O12 | 10.848 | 10 | −224.69783 |  | 0.0241 |
| VASP | r2scan+rvv10 | 600 | Li4Sb4O12 | 10.734 | 8 | −224.71576 | 0.009 | 0.0071 |
| VASP | r2scan+rvv10 | 600 | Li4Sb4O12 | 10.734 | 24 | −224.71937 | 0.138 | 0.0096 |
| VASP | r2scan+rvv10 (spin) | 500 | Rb2Sb2O6 | 16.749 | 8 | −134.83339 |  | 0.0420 |
| VASP | r2scan+rvv10 | 600 | Rb2Sb2O6 | 16.376 | 5 | −134.85540 | 0.080 | 0.0120 |
| VASP | r2scan+rvv10 | 600 | Rb2Sb2O6 | 16.376 | 35 | −134.85615 | 0.088 | 0.0104 |
| VASP | r2scan+rvv10 (spin) | 500 | Rb4Sb8O22 | 15.872 | 6 | −451.38309 |  | 0.0727 |
| VASP | r2scan+rvv10 | 600 | Rb4Sb8O22 | 15.664 | 4 | −451.41830 | 0.104 | 0.0286 |
| VASP | r2scan+rvv10 | 600 | Rb4Sb8O22 | 15.664 | 17 | −451.42134 | 0.107 | 0.0163 |
| VASP | r2scan+rvv10 (spin) | 500 | Tl4Sb4O16 | 12.644 | 8 | −435.24542 |  | 0.0970 |
| VASP | r2scan+rvv10 | 600 | Tl4Sb4O16 | 12.521 | 8 | −435.26666 | 0.024 | 0.0085 |
| VASP | r2scan+rvv10 | 600 | Tl4Sb4O16 | 12.521 | 25 | −435.28038 | 0.013 | 0.0082 |
| VASP | r2scan+rvv10 (spin) | 500 | Tl2Sb2O6 | 18.069 | 8 | −204.62091 |  | 0.0564 |
| VASP | r2scan+rvv10 | 600 | Tl2Sb2O6 | 17.316 | 5 | −204.64824 | 0.068 | 0.0053 |
| VASP | r2scan+rvv10 | 600 | Tl2Sb2O6 | 17.316 | 35 | −204.64903 | 0.048 | 0.0064 |
| VASP | r2scan+rvv10 (spin) | 500 | Rb2Sb4 | 40.903 | 9 | −135.38999 |  | 0.0963 |
| VASP | r2scan+rvv10 | 600 | Rb2Sb4 | 40.163 | 9 | −135.41500 | 0.036 | 0.0108 |
| VASP | r2scan+rvv10 | 600 | Rb2Sb4 | 40.163 | 35 | −135.44170 | 0.015 | 0.0309 |
| VASP | r2scan+rvv10 (spin) | 500 | Tl6Sb2 | 32.352 | 9 | −366.47746 |  | 0.0318 |
| VASP | r2scan+rvv10 | 600 | Tl6Sb2 | 30.324 | 9 | −366.65393 | 0.070 | 0.0117 |
| VASP | r2scan+rvv10 | 600 | Tl6Sb2 | 30.324 | 40 | −366.58835 | 0.054 | 0.0093 |
| VASP | r2scan+rvv10 (spin) | 500 | Li2Ag1Sb1 | 18.085 | 8 | −54.04430 |  | 0.0000 |
| VASP | r2scan+rvv10 | 600 | Li2Ag1Sb1 | 17.893 | 8 | −54.07711 | −0.001 | 0.0000 |
| VASP | r2scan+rvv10 | 600 | Li2Ag1Sb1 | 17.893 | 29 | −54.18963 | −0.170 | 0.0000 |
| VASP | r2scan+rvv10 | 600 | Li2Ag1Sb1 | 17.893 | 20 | −54.18558 | −0.172 | 0.0000 |
